# Phonons of NbCl5 in DFT: Nb5Ag3Cl28

Calculated with VASP (r²SCAN+rVV10) and phonopy.

## The displacements

| Run | Atom | Displacement (Å) | Energy above the undisplaced cell (meV) | Restoring force over displacement (eV/Å²) | Electronic steps |
| --- | --- | --- | --- | --- | --- |
| 1 | Cl 1 | −0.0002 0.0000 0.0200 | 1.43 | 6.054 | 12 |
| 2 | Cl 1 | 0.0143 −0.0139 −0.0000 | 1.50 | 7.356 | 12 |
| 3 | Cl 1 | 0.0143 0.0139 −0.0000 | 1.01 | 4.991 | 12 |
| 4 | Cl 9 | −0.0002 0.0000 0.0200 | 1.26 | 7.572 | 11 |
| 5 | Cl 9 | 0.0143 −0.0139 −0.0000 | 0.51 | 1.910 | 11 |
| 6 | Cl 9 | 0.0143 0.0139 −0.0000 | 2.16 | 10.732 | 12 |
| 7 | Cl 13 | −0.0002 0.0000 0.0200 | 1.77 | 7.813 | 11 |
| 8 | Cl 13 | 0.0143 −0.0139 −0.0000 | 2.18 | 10.710 | 11 |
| 9 | Cl 13 | 0.0143 0.0139 −0.0000 | 0.52 | 1.938 | 11 |
| 10 | Cl 21 | −0.0002 0.0000 0.0200 | 1.03 | 5.929 | 12 |
| 11 | Cl 21 | 0.0143 −0.0139 −0.0000 | 1.04 | 5.101 | 11 |
| 12 | Cl 21 | 0.0143 0.0139 −0.0000 | 1.59 | 7.523 | 12 |
| 13 | Cl 29 | 0.0143 −0.0139 −0.0000 | 1.06 | 5.883 | 12 |
| 14 | Cl 29 | −0.0002 0.0000 0.0200 | 1.35 | 5.876 | 12 |
| 15 | Cl 33 | 0.0143 −0.0139 −0.0000 | 1.25 | 5.650 | 11 |
| 16 | Cl 33 | −0.0002 0.0000 0.0200 | 1.35 | 5.883 | 12 |
| 17 | Cl 37 | −0.0002 0.0000 0.0200 | 1.81 | 7.775 | 12 |
| 18 | Cl 37 | 0.0143 −0.0139 −0.0000 | 0.35 | 1.981 | 12 |
| 19 | Cl 37 | 0.0143 0.0139 −0.0000 | 2.08 | 10.347 | 12 |
| 20 | Cl 45 | −0.0002 0.0000 0.0200 | 1.02 | 5.883 | 11 |
| 21 | Cl 45 | 0.0143 −0.0139 −0.0000 | 1.43 | 7.266 | 12 |
| 22 | Cl 45 | 0.0143 0.0139 −0.0000 | 0.95 | 4.880 | 12 |
| 23 | Cl 53 | 0.0143 −0.0139 −0.0000 | 1.03 | 5.968 | 12 |
| 24 | Cl 53 | −0.0002 0.0000 0.0200 | 0.87 | 5.765 | 12 |
| 25 | Nb 61 | −0.0002 0.0000 0.0200 | 4.13 | 20.528 | 12 |
| 26 | Nb 61 | 0.0143 −0.0139 −0.0000 | 3.96 | 19.969 | 11 |
| 27 | Nb 61 | 0.0143 0.0139 −0.0000 | 4.04 | 19.737 | 12 |
| 28 | Nb 69 | 0.0143 −0.0139 −0.0000 | 3.92 | 20.125 | 12 |
| 29 | Nb 69 | −0.0002 0.0000 0.0200 | 4.12 | 20.538 | 11 |
| 30 | Cl 1 | 0.0002 0.0000 −0.0200 | 0.99 | 5.925 | 11 |
| 31 | Cl 1 | −0.0143 0.0139 0.0000 | 1.43 | 7.191 | 11 |
| 32 | Cl 1 | −0.0143 −0.0139 0.0000 | 0.99 | 4.917 | 11 |
| 33 | Cl 9 | 0.0002 0.0000 −0.0200 | 1.84 | 7.802 | 12 |
| 34 | Cl 9 | −0.0143 0.0139 0.0000 | 0.29 | 1.977 | 12 |
| 35 | Cl 9 | −0.0143 −0.0139 0.0000 | 2.06 | 10.286 | 11 |
| 36 | Cl 13 | 0.0002 0.0000 −0.0200 | 1.32 | 7.568 | 12 |
| 37 | Cl 13 | −0.0143 0.0139 0.0000 | 2.04 | 10.274 | 12 |
| 38 | Cl 13 | −0.0143 −0.0139 0.0000 | 0.30 | 2.041 | 11 |
| 39 | Cl 21 | 0.0002 0.0000 −0.0200 | 1.39 | 6.116 | 12 |
| 40 | Cl 21 | −0.0143 0.0139 0.0000 | 0.99 | 4.996 | 12 |
| 41 | Cl 21 | −0.0143 −0.0139 0.0000 | 1.40 | 7.337 | 12 |
| 42 | Cl 29 | −0.0143 0.0139 0.0000 | 1.25 | 5.603 | 12 |
| 43 | Cl 29 | 0.0002 0.0000 −0.0200 | 0.99 | 5.783 | 11 |
| 44 | Cl 33 | −0.0143 0.0139 0.0000 | 1.09 | 5.927 | 12 |
| 45 | Cl 33 | 0.0002 0.0000 −0.0200 | 0.99 | 5.795 | 12 |
| 46 | Cl 37 | 0.0002 0.0000 −0.0200 | 1.27 | 7.546 | 11 |
| 47 | Cl 37 | −0.0143 0.0139 0.0000 | 0.46 | 1.940 | 11 |
| 48 | Cl 37 | −0.0143 −0.0139 0.0000 | 2.16 | 10.805 | 12 |
| 49 | Cl 45 | 0.0002 0.0000 −0.0200 | 1.39 | 6.075 | 11 |
| 50 | Cl 45 | −0.0143 0.0139 0.0000 | 1.54 | 7.441 | 11 |
| 51 | Cl 45 | −0.0143 −0.0139 0.0000 | 1.02 | 4.966 | 12 |
| 52 | Cl 53 | −0.0143 0.0139 0.0000 | 1.32 | 5.663 | 11 |
| 53 | Cl 53 | 0.0002 0.0000 −0.0200 | 1.46 | 5.883 | 11 |
| 54 | Nb 61 | 0.0002 0.0000 −0.0200 | 4.07 | 20.373 | 11 |
| 55 | Nb 61 | −0.0143 0.0139 0.0000 | 3.99 | 19.681 | 12 |
| 56 | Nb 61 | −0.0143 −0.0139 0.0000 | 3.94 | 20.037 | 12 |
| 57 | Nb 69 | −0.0143 0.0139 0.0000 | 4.09 | 19.830 | 12 |
| 58 | Nb 69 | 0.0002 0.0000 −0.0200 | 4.12 | 20.537 | 12 |

## The run that the report quotes

```
DAV:   6    -0.768020622819E+03   -0.26887E-02   -0.15175E-02  6976   0.240E-01    0.384E-01
DAV:   7    -0.768019384178E+03    0.12386E-02   -0.15138E-03  7464   0.135E-01    0.761E-01
DAV:   8    -0.768019299978E+03    0.84200E-04   -0.22318E-03  6872   0.731E-02    0.828E-02
DAV:   9    -0.768019311944E+03   -0.11966E-04   -0.18741E-04  7000   0.323E-02    0.759E-02
DAV:  10    -0.768019307731E+03    0.42125E-05   -0.13732E-05  6120   0.817E-03    0.275E-02
DAV:  11    -0.768019305542E+03    0.21888E-05   -0.33413E-06  3224   0.653E-03    0.701E-03
DAV:  12    -0.768019305355E+03    0.18766E-06   -0.24616E-06  3136   0.458E-03
   1 F= -.76801931E+03 E0= -.76801931E+03  d E =-.162502E-33
```

```
  FREE ENERGIE OF THE ION-ELECTRON SYSTEM (eV)
  ---------------------------------------------------
  free  energy   TOTEN  =      -768.01930535 eV

  energy  without entropy=     -768.01930535  energy(sigma->0) =     -768.01930535
 POSITION                                       TOTAL-FORCE (eV/Angst)
 -----------------------------------------------------------------------------------
     10.24021     -1.73773      4.34816         0.083034     -0.011144      0.061515
     10.18851     -1.73773     10.14935        -0.007490      0.001946     -0.017800
      7.92309     -1.73773      1.45129        -0.001196      0.001137      0.009005
      7.87139     -1.73773      7.25248         0.004215      0.001301      0.014153
      7.92309      1.73773      1.45129         0.001126     -0.001418      0.010414
      7.87139      1.73773      7.25248         0.003283     -0.001235      0.013085
     10.24021      1.73773      4.34816         0.000967     -0.001122     -0.002112
     10.18851      1.73773     10.14935        -0.003070     -0.001299     -0.012941
     11.10952     -3.41108      1.32945        -0.000296      0.009966      0.006906
     11.05782     -3.41108      7.13064        -0.077286     -0.100222      0.130579
      7.05378     -3.41108      4.47000         0.003138      0.005909     -0.011176
      7.00208     -3.41108     10.27119         0.005446      0.002205     -0.015348
      8.06817     -5.43860      1.47438        -0.006123     -0.001779     -0.011601
      8.01647     -5.43860      7.27557        -0.006046     -0.001186     -0.012158
     10.09512     -5.43860      4.32506         0.005097     -0.003255      0.008519
     10.04342     -5.43860     10.12625         0.005846     -0.001922      0.011044
     10.09512      5.43860      4.32506         0.006310      0.001705      0.011437
     10.04342      5.43860     10.12625         0.004335      0.003873      0.009657
      8.06817      5.43860      1.47438        -0.005823      0.002101     -0.011316
      8.01647      5.43860      7.27557        -0.007136      0.001187     -0.012697
     16.31148      1.73240      4.23157        -0.004124     -0.002916      0.008396
     16.25978      1.73240     10.03276        -0.002717     -0.002482      0.007545
      1.85181      1.73240      1.56787         0.004838     -0.002903     -0.009318
      1.80012      1.73240      7.36906         0.005008     -0.002257     -0.009661
      1.85181     -1.73240      1.56787         0.005035      0.002754     -0.009051
      1.80012     -1.73240      7.36906         0.002408      0.002646     -0.007979
     16.31148     -1.73240      4.23157        -0.002158      0.002486      0.007400
     16.25978     -1.73240     10.03276        -0.006045      0.003154      0.009374
     17.24211      0.00000      1.57191         0.007617     -0.000410     -0.008986
     17.19041      0.00000      7.37310         0.007344      0.000295     -0.010439
      0.92118      0.00000      4.22754        -0.007190     -0.000318      0.008905
      0.86948      0.00000     10.02873        -0.008516      0.000403      0.008084
     13.06090     -0.00000      4.40552        -0.022505      0.009373      0.023254
     13.00920     -0.00000     10.20671        -0.004491      0.000324     -0.014011
      5.10240     -0.00000      1.39392         0.007056      0.000026      0.008995
      5.05070     -0.00000      7.19511         0.007010     -0.000066      0.010529
     13.13362      3.41059      4.30293        -0.001326     -0.001734     -0.006224
     13.08192      3.41059     10.10412         0.002819     -0.001223     -0.014109
      5.02967      3.41059      1.49651        -0.001184     -0.003501      0.011520
      4.97797      3.41059      7.29770        -0.004464      0.000919      0.018199
      5.02967     -3.41059      1.49651        -0.002789      0.001472      0.013088
      4.97797     -3.41059      7.29770        -0.003016      0.000980      0.014232
     13.13362     -3.41059      4.30293        -0.065095      0.098305      0.098856
     13.08192     -3.41059     10.10412         0.007203     -0.004969     -0.020276
     14.00004      1.73054      1.27874         0.001109     -0.001024      0.006811
     13.94834      1.73054      7.07993         0.005380     -0.001289      0.017793
      4.16326      1.73054      4.52070        -0.000132     -0.001157     -0.006253
      4.11156      1.73054     10.32189        -0.004079     -0.001153     -0.010131
      4.16326     -1.73054      4.52070        -0.002643      0.000938     -0.008378
      4.11156     -1.73054     10.32189        -0.003970      0.001140     -0.009897
     14.00004     -1.73054      1.27874        -0.003146      0.000301      0.002117
     13.94834     -1.73054      7.07993         0.092801      0.014113      0.083824
     11.17201      0.00000      1.21828         0.013914     -0.000366      0.010337
     11.12031      0.00000      7.01947        -0.004585     -0.008648      0.047601
      6.99128      0.00000      4.58116        -0.012272      0.000532     -0.012458
      6.93958      0.00000     10.38235        -0.011336     -0.000289     -0.015546
     11.10952      3.41108      1.32945        -0.004735     -0.003719      0.013204
     11.05782      3.41108      7.13064        -0.008813     -0.003265      0.020978
      7.05378      3.41108      4.47000         0.003414     -0.006030     -0.011340
      7.00208      3.41108     10.27119         0.005806     -0.002287     -0.015381
     12.09370     -1.97440      5.73562        -0.031463      0.001342     -0.411845
     12.04218     -1.97440     11.51682        -0.000504     -0.003900      0.033920
      6.06941     -1.97440      0.08382         0.004780     -0.002551      0.005917
      6.01771     -1.97440      5.88501         0.001272     -0.004680     -0.008078
      6.06941      1.97440      0.08382         0.000263      0.005440      0.006913
      6.01771      1.97440      5.88501         0.001093      0.000912     -0.013702
     12.09388      1.97440      5.71563         0.027286      0.003856     -0.066107
     12.04218      1.97440     11.51682        -0.001120      0.003886      0.008868
      9.08165      6.87937      2.89972        -0.003932     -0.006591      0.001994
      9.02995      6.87937      8.70091         0.007613     -0.008601      0.002411
      9.08165     -6.87937      2.89972         0.001079      0.010729      0.004084
      9.02995     -6.87937      8.70091        -0.002127      0.005259      0.004855
 -----------------------------------------------------------------------------------
    total drift:                                0.000018     -0.000415     -0.001199
```

## Frequencies at the wave vectors that the supercell holds, in THz

(0.500, 0.000, 0.000): 1.01 1.05 1.27 1.28 1.39 1.45 1.52 1.53 1.53 1.59 1.68 1.70 1.71 1.72 1.73 1.75 1.79 1.82 1.96 2.07 2.08 2.11 2.22 2.25 2.32 2.33 2.34 2.36 2.37 2.41 2.99 2.99 3.07 3.07 3.10 3.13 3.17 3.19 3.24 3.51 3.54 3.65 3.84 3.85 3.85 3.88 3.88 3.90 4.26 4.27 4.28 4.44 4.50 4.54 4.85 4.88 4.94 5.10 5.12 5.13 5.15 5.17 5.19 5.23 5.23 5.24 5.59 5.62 5.66 6.04 6.05 6.06 6.92 6.92 6.95 6.95 6.95 6.97 7.17 7.18 7.19 7.95 7.98 8.01 10.51 10.63 10.63 10.67 10.67 10.69 11.13 11.13 11.14 11.56 11.69 11.74 11.77 11.82 11.89 12.05 12.20 12.23 12.23 12.28 12.28 12.40 12.76 12.99

Further known sources of error: the phonons' missing dipole–dipole term.
